# A shear to the peak of the stress for S1: NaB4SbF16

Its self-consistent runs, the preliminary ones and those for corrections included. Energies and band edges depend on the cutoff and k-points, and different programs and functionals share no zero. A gap that is reported also takes in k-points off these meshes
| Program | Functional | Cutoff (eV) | Cell | Å³/atom | k-points | Energy (eV) | Band edges on its mesh (eV) | Pressure (GPa) | Largest force (eV/Å) |
| --- | --- | --- | --- | --- | --- | --- | --- | --- | --- |
| Our DFT code | r2scan+rvv10 | 500 | Na2Sb2B8F32 | 11.893 | 9 | −43160.31598 | 0.1551 6.5186 | 0.002 | 0.0016 |
| Our DFT code | r2scan+rvv10 | 500 | Na2Sb2B8F32 | 11.893 | 25 | −43160.31582 | 0.1610 6.4979 | 0.002 | 0.0016 |
| Our DFT code | r2scan+rvv10 | 500 | Na2Sb2B8F32 | 11.893 | 23 | −43160.31244 | 0.1530 6.5040 | 0.007 | 0.0013 |
| Our DFT code | r2scan+rvv10 | 500 | Na2Sb2B8F32 | 12.012 | 23 | −43160.30014 | 0.0123 6.3458 | −0.315 | 0.0014 |
| Our DFT code | r2scan+rvv10 | 500 | Na2Sb2B8F32 | 12.012 | 23 | −43160.30669 | 0.0160 6.4022 | −0.169 | 0.0014 |
| Our DFT code | r2scan+rvv10 | 500 | Na2Sb2B8F32 | 12.012 | 23 | −43160.30610 | 0.0425 6.3999 | −0.188 | 0.0008 |
| Our DFT code | r2scan+rvv10 | 500 | Na2Sb2B8F32 | 11.893 | 23 | −43160.31235 | 0.1543 6.5056 | 0.011 | 0.0019 |
| Our DFT code | r2scan+rvv10 | 500 | Na2Sb2B8F32 | 11.893 | 23 | −43160.31063 | 0.1608 6.5044 | 0.011 | 0.0012 |
| Our DFT code | r2scan+rvv10 | 500 | Na2Sb2B8F32 | 11.897 | 23 | −43160.31282 | 0.1492 6.5007 | −0.002 | 0.0014 |
| Our DFT code | r2scan+rvv10 | 500 | Na2Sb2B8F32 | 11.910 | 23 | −43160.26565 | 0.1546 6.4701 | 0.039 | 0.0014 |
| Our DFT code | r2scan+rvv10 | 500 | Na2Sb2B8F32 | 11.928 | 23 | −43160.26624 | 0.1332 6.4507 | −0.001 | 0.0015 |
| Our DFT code | r2scan+rvv10 | 500 | Na2Sb2B8F32 | 11.928 | 23 | −43160.26623 | 0.1329 6.4526 | 0.000 | 0.0018 |
| Our DFT code | r2scan+rvv10 | 500 | Na2Sb2B8F32 | 11.970 | 23 | −43160.13746 | 0.0980 6.3658 | 0.034 | 0.0013 |
| Our DFT code | r2scan+rvv10 | 500 | Na2Sb2B8F32 | 11.998 | 23 | −43160.13969 | 0.0713 6.3464 | −0.004 | 0.0012 |
| Our DFT code | r2scan+rvv10 | 500 | Na2Sb2B8F32 | 11.996 | 23 | −43160.13984 | 0.0729 6.3488 | −0.001 | 0.0013 |
| Our DFT code | r2scan+rvv10 | 500 | Na2Sb2B8F32 | 12.063 | 23 | −43159.90969 | 0.0281 6.2640 | 0.172 | 0.0014 |
| Our DFT code | r2scan+rvv10 | 500 | Na2Sb2B8F32 | 12.150 | 23 | −43159.91478 | −0.0562 6.1899 | 0.033 | 0.0011 |
| Our DFT code | r2scan+rvv10 | 500 | Na2Sb2B8F32 | 12.173 | 23 | −43159.91648 | −0.0754 6.1669 | −0.003 | 0.0014 |
| Our DFT code | r2scan+rvv10 | 500 | Na2Sb2B8F32 | 12.172 | 23 | −43159.91661 | −0.0736 6.1668 | −0.002 | 0.0018 |
| Our DFT code | r2scan+rvv10 | 500 | Na2Sb2B8F32 | 12.349 | 23 | −43159.65899 | −0.1748 6.0340 | 0.050 | 0.0016 |
| Our DFT code | r2scan+rvv10 | 500 | Na2Sb2B8F32 | 12.381 | 23 | −43159.66563 | −0.1863 6.0009 | −0.031 | 0.0014 |
| Our DFT code | r2scan+rvv10 | 500 | Na2Sb2B8F32 | 12.364 | 23 | −43159.66632 | −0.1739 6.0150 | −0.004 | 0.0022 |
| Our DFT code | r2scan+rvv10 | 500 | Na2Sb2B8F32 | 12.084 | 23 | −43160.03727 | −0.0050 6.2513 | −0.034 | 0.0019 |
| Our DFT code | r2scan+rvv10 | 500 | Na2Sb2B8F32 | 12.066 | 23 | −43160.03750 | 0.0119 6.2664 | −0.006 | 0.0022 |
| Our DFT code | r2scan+rvv10 | 500 | Na2Sb2B8F32 | 12.062 | 23 | −43160.03750 | 0.0149 6.2697 | −0.000 | 0.0015 |
| Our DFT code | r2scan+rvv10 | 500 | Na2Sb2B8F32 | 12.269 | 23 | −43159.79003 | −0.1282 6.0853 | 0.024 | 0.0012 |
| Our DFT code | r2scan+rvv10 | 500 | Na2Sb2B8F32 | 12.284 | 23 | −43159.78975 | −0.1380 6.0738 | −0.004 | 0.0022 |
| Our DFT code | r2scan+rvv10 | 500 | Na2Sb2B8F32 | 12.324 | 23 | −43159.72685 | −0.1543 6.0434 | 0.003 | 0.0015 |
